# Valence photoemission: Co12PbO19, polymorph S1 (part 1 of 2)

The nominal charges in Co12PbO19 are Co +3, Pb +2 and O -2.

An X-ray ejects a valence electron from close to a nucleus, where its orbital is much as in the free atom. So the spectrum is the density of filled states, with each element's s, p, d and f parts weighted by that atomic shell's cross-section: I(E) = Σ (σ/s) × D(E), with s the share that is explained below. The weights fall at different rates as the photons harden, so two photon energies tell the orbitals apart.

The states are from r²SCAN, at a cutoff of 500 eV, on the structure that r²SCAN+rVV10 relaxed, and are repeated in LAK, a meta-GGA of another design, for an error bar. Their energies are Kohn–Sham levels, which put localised bands at too small a binding energy. Spin–orbit splitting, satellites, lifetimes and the angle of emission are left out. Spectra are broadened to 0.6 eV at half height.

A cross-section is for a whole electron, while D(E) counts only the part of each state that lies inside the atoms' spheres. So each cross-section is divided by the share of the free atom's orbital that lies inside the same sphere. That is rough where the share is small, as for a cation's empty outer shells.

Nothing bound by more than 34 eV is shown.

Polymorph S1 has the space group R3m and 64 atoms in its cell. Taken as metals: Co12PbO19, PbO2.

Spins in S1 are parallel (ferromagnetic), as relaxed, which need not be the lowest order; in Co3O4 are parallel (ferromagnetic), as relaxed, which need not be the lowest order. No phase here has a Hubbard U.

For reference, Co2O3, Co3O4 and PbO2 are relaxed in the same way and put through the same calculation. They made up the lowest mixture of competing phases at 0 K in the learned potential of the structure search. DFT may favour another mixture, so a sample that split could hold other phases, with other spectra.

The cross-sections are calculated for free atoms in their ground configurations, in the Hartree–Fock–Slater model, without relativity. For each electron of a shell l they are σ = (4π²αω/3)[l R(l − 1)² + (l + 1) R(l + 1)²]/(2l + 1), with R the radial dipole integral to the continuum. Each orbital is given the cross-section of the element's outermost shell of that kind. Where the filled s or p shell beneath is in the valence too, states within 6 eV of that deep band's peak are given the deep shell's cross-section instead. A d or f part with no such shell in the valence is mostly the neighbours' tails, and gets no weight.

| Shell | Level in the free atom (eV) | Barns per electron at 1.5 keV | Barns per electron at 6 keV | Radius set for the sphere (Å) | Share inside it |
| --- | --- | --- | --- | --- | --- |
| O 2s | -29.2 | 934 | 18.3 | 0.85 | 0.85 |
| O 2p | -14.2 | 63.5 | 0.31 | 0.85 | 0.778 |
| Co 4s | -7.7 | 350 | 17.8 | 1.26 | 0.376 |
| Co 4p | -3.7 | 93.3 | 1.74 | 1.26 | 0.116 |
| Co 3d | -14.2 | 506 | 2.09 | 1.26 | 0.975 |
| Pb 6s | -12.1 | 567 | 44.1 | 1.45 | 0.658 |
| Pb 5d | -30.8 | 3830 | 153 | 1.45 | 0.992 |
| Pb 6p | -5.8 | 339 | 24.6 | 1.45 | 0.385 |

## Co12PbO19, polymorph S1

In r²SCAN, on a 8×8×2 mesh, the Fermi level is at 6.3847 eV. The settings and the last cycles are below, and then, as a sample of VASP's projections, those of the highest filled band of spin up at the first k-point. The atoms are 38 O, 24 Co, 2 Pb, in that order.

```
ENCUT = 500
ISMEAR = 0
SIGMA = 0.1
ISPIN = 2
METAGGA = R2SCAN
LORBIT = 1
RWIGS = 0.85 1.26 1.45

       N       E                     dE             d eps       ncg     rms          rms(c)
DAV:  37    -0.768561566434E+03   -0.12210E-03   -0.55270E-04 61020   0.298E-01    0.120E-01
DAV:  38    -0.768561569537E+03   -0.31032E-05   -0.13379E-04 41025   0.200E-01
   1 F= -.76856157E+03 E0= -.76851216E+03  d E =-.988277E-01  mag=    14.9803

band   342 # energy    6.21903060 # occ.  0.99043549
ion      s     py     pz     px    dxy    dyz    dz2    dxz  x2-y2  fy3x2   fxyz   fyz2    fz3   fxz2   fzx2    fx3    tot
    1  0.000  0.000  0.001  0.000  0.000  0.000  0.000  0.000  0.000  0.000  0.000  0.000  0.000  0.000  0.000  0.000  0.001
    2  0.000  0.000  0.000  0.000  0.000  0.000  0.000  0.000  0.000  0.000  0.000  0.000  0.000  0.000  0.000  0.000  0.000
    3  0.000  0.000  0.001  0.000  0.000  0.000  0.000  0.000  0.000  0.000  0.000  0.000  0.000  0.000  0.000  0.000  0.001
    4  0.000  0.000  0.000  0.000  0.000  0.000  0.000  0.000  0.000  0.000  0.000  0.000  0.000  0.000  0.000  0.000  0.000
    5  0.000  0.000  0.000  0.000  0.000  0.000  0.000  0.000  0.000  0.000  0.000  0.000  0.000  0.000  0.000  0.000  0.000
    6  0.000  0.000  0.001  0.000  0.000  0.000  0.000  0.000  0.000  0.000  0.000  0.000  0.000  0.000  0.000  0.000  0.001
    7  0.000  0.000  0.000  0.000  0.000  0.000  0.000  0.000  0.000  0.000  0.000  0.000  0.000  0.000  0.000  0.000  0.000
    8  0.000  0.000  0.000  0.000  0.000  0.000  0.000  0.000  0.000  0.000  0.000  0.000  0.000  0.000  0.000  0.000  0.001
    9  0.000  0.000  0.000  0.001  0.000  0.000  0.000  0.000  0.000  0.000  0.000  0.000  0.000  0.000  0.000  0.000  0.001
   10  0.000  0.000  0.000  0.000  0.000  0.000  0.000  0.000  0.000  0.000  0.000  0.000  0.000  0.000  0.000  0.000  0.000
   11  0.001  0.000  0.002  0.000  0.000  0.000  0.000  0.000  0.000  0.000  0.000  0.000  0.000  0.000  0.000  0.000  0.003
   12  0.000  0.000  0.000  0.000  0.000  0.000  0.000  0.000  0.000  0.000  0.000  0.000  0.000  0.000  0.000  0.000  0.000
   13  0.000  0.000  0.000  0.000  0.000  0.000  0.000  0.000  0.000  0.000  0.000  0.000  0.000  0.000  0.000  0.000  0.000
   14  0.000  0.001  0.036  0.004  0.000  0.000  0.000  0.000  0.000  0.000  0.000  0.000  0.000  0.000  0.000  0.000  0.042
   15  0.000  0.000  0.000  0.000  0.000  0.000  0.000  0.000  0.000  0.000  0.000  0.000  0.000  0.000  0.000  0.000  0.001
   16  0.000  0.000  0.000  0.000  0.000  0.000  0.000  0.000  0.000  0.000  0.000  0.000  0.000  0.000  0.000  0.000  0.001
   17  0.000  0.000  0.000  0.000  0.000  0.000  0.000  0.000  0.000  0.000  0.000  0.000  0.000  0.000  0.000  0.000  0.000
   18  0.000  0.000  0.000  0.000  0.000  0.000  0.000  0.000  0.000  0.000  0.000  0.000  0.000  0.000  0.000  0.000  0.000
   19  0.000  0.000  0.000  0.000  0.000  0.000  0.000  0.000  0.000  0.000  0.000  0.000  0.000  0.000  0.000  0.000  0.001
   20  0.000  0.000  0.000  0.000  0.000  0.000  0.000  0.000  0.000  0.000  0.000  0.000  0.000  0.000  0.000  0.000  0.001
   21  0.000  0.000  0.000  0.001  0.000  0.000  0.000  0.000  0.000  0.000  0.000  0.000  0.000  0.000  0.000  0.000  0.001
   22  0.000  0.000  0.000  0.000  0.000  0.000  0.000  0.000  0.000  0.000  0.000  0.000  0.000  0.000  0.000  0.000  0.000
   23  0.001  0.001  0.002  0.002  0.000  0.000  0.000  0.000  0.000  0.000  0.000  0.000  0.000  0.000  0.000  0.000  0.005
   24  0.000  0.000  0.000  0.000  0.000  0.000  0.000  0.000  0.000  0.000  0.000  0.000  0.000  0.000  0.000  0.000  0.000
   25  0.000  0.000  0.000  0.000  0.000  0.000  0.000  0.000  0.000  0.000  0.000  0.000  0.000  0.000  0.000  0.000  0.000
   26  0.001  0.002  0.002  0.000  0.000  0.000  0.000  0.000  0.000  0.000  0.000  0.000  0.000  0.000  0.000  0.000  0.005
   27  0.000  0.000  0.000  0.000  0.000  0.000  0.000  0.000  0.000  0.000  0.000  0.000  0.000  0.000  0.000  0.000  0.000
   28  0.001  0.001  0.002  0.002  0.000  0.000  0.000  0.000  0.000  0.000  0.000  0.000  0.000  0.000  0.000  0.000  0.005
   29  0.000  0.000  0.009  0.000  0.000  0.000  0.000  0.000  0.000  0.000  0.000  0.000  0.000  0.000  0.000  0.000  0.009
   30  0.000  0.006  0.036  0.000  0.000  0.000  0.000  0.000  0.000  0.000  0.000  0.000  0.000  0.000  0.000  0.000  0.042
   31  0.000  0.000  0.000  0.000  0.000  0.000  0.000  0.000  0.000  0.000  0.000  0.000  0.000  0.000  0.000  0.000  0.000
   32  0.000  0.000  0.000  0.000  0.000  0.000  0.000  0.000  0.000  0.000  0.000  0.000  0.000  0.000  0.000  0.000  0.000
   33  0.000  0.001  0.036  0.004  0.000  0.000  0.000  0.000  0.000  0.000  0.000  0.000  0.000  0.000  0.000  0.000  0.042
   34  0.000  0.000  0.000  0.000  0.000  0.000  0.000  0.000  0.000  0.000  0.000  0.000  0.000  0.000  0.000  0.000  0.000
   35  0.000  0.000  0.001  0.000  0.000  0.000  0.000  0.000  0.000  0.000  0.000  0.000  0.000  0.000  0.000  0.000  0.001
   36  0.000  0.000  0.000  0.000  0.000  0.000  0.000  0.000  0.000  0.000  0.000  0.000  0.000  0.000  0.000  0.000  0.001
   37  0.000  0.001  0.000  0.000  0.000  0.000  0.000  0.000  0.000  0.000  0.000  0.000  0.000  0.000  0.000  0.000  0.001
   38  0.000  0.000  0.000  0.000  0.000  0.000  0.000  0.000  0.000  0.000  0.000  0.000  0.000  0.000  0.000  0.000  0.000
   39  0.000  0.000  0.000  0.000  0.000  0.000  0.002  0.000  0.000  0.000  0.000  0.000  0.000  0.000  0.000  0.000  0.002
   40  0.000  0.000  0.000  0.000  0.000  0.000  0.003  0.000  0.000  0.000  0.000  0.000  0.000  0.000  0.000  0.000  0.003
   41  0.000  0.000  0.000  0.000  0.000  0.000  0.001  0.000  0.000  0.000  0.000  0.000  0.000  0.000  0.000  0.000  0.001
   42  0.003  0.000  0.000  0.000  0.021  0.003  0.144  0.010  0.007  0.000  0.000  0.000  0.000  0.000  0.000  0.000  0.190
   43  0.000  0.000  0.000  0.000  0.000  0.000  0.001  0.000  0.000  0.000  0.000  0.000  0.000  0.000  0.000  0.000  0.001
   44  0.000  0.000  0.000  0.000  0.000  0.000  0.001  0.000  0.000  0.000  0.000  0.000  0.000  0.000  0.000  0.000  0.001
   45  0.003  0.000  0.000  0.000  0.000  0.014  0.144  0.000  0.028  0.000  0.000  0.000  0.000  0.000  0.000  0.000  0.190
   46  0.002  0.000  0.001  0.000  0.000  0.000  0.002  0.000  0.000  0.000  0.000  0.000  0.000  0.000  0.000  0.000  0.005
   47  0.000  0.000  0.000  0.000  0.000  0.000  0.001  0.000  0.000  0.000  0.000  0.000  0.000  0.000  0.000  0.000  0.001
   48  0.003  0.000  0.000  0.000  0.021  0.003  0.144  0.010  0.007  0.000  0.000  0.000  0.000  0.000  0.000  0.000  0.190
   49  0.000  0.000  0.000  0.000  0.001  0.000  0.000  0.000  0.000  0.000  0.000  0.000  0.000  0.000  0.000  0.000  0.002
   50  0.000  0.000  0.000  0.000  0.000  0.000  0.003  0.000  0.000  0.000  0.000  0.000  0.000  0.000  0.000  0.000  0.004
   51  0.000  0.000  0.000  0.000  0.001  0.000  0.000  0.000  0.000  0.000  0.000  0.000  0.000  0.000  0.000  0.000  0.002
   52  0.000  0.000  0.000  0.000  0.000  0.000  0.002  0.000  0.000  0.000  0.000  0.000  0.000  0.000  0.000  0.000  0.002
   53  0.000  0.000  0.000  0.000  0.000  0.000  0.002  0.000  0.000  0.000  0.000  0.000  0.000  0.000  0.000  0.000  0.002
   54  0.000  0.000  0.000  0.000  0.000  0.000  0.003  0.000  0.000  0.000  0.000  0.000  0.000  0.000  0.000  0.000  0.003
   55  0.000  0.000  0.000  0.000  0.000  0.000  0.001  0.000  0.000  0.000  0.000  0.000  0.000  0.000  0.000  0.000  0.001
   56  0.000  0.000  0.000  0.000  0.000  0.000  0.003  0.000  0.000  0.000  0.000  0.000  0.000  0.000  0.000  0.000  0.003
   57  0.000  0.000  0.000  0.000  0.000  0.000  0.000  0.000  0.000  0.000  0.000  0.000  0.000  0.000  0.000  0.000  0.000
   58  0.001  0.000  0.001  0.000  0.000  0.000  0.000  0.000  0.000  0.000  0.000  0.000  0.000  0.000  0.000  0.000  0.003
   59  0.001  0.000  0.000  0.000  0.000  0.000  0.001  0.000  0.000  0.000  0.000  0.000  0.000  0.000  0.000  0.000  0.002
   60  0.000  0.000  0.000  0.000  0.000  0.000  0.109  0.000  0.000  0.000  0.000  0.000  0.000  0.000  0.000  0.000  0.110
   61  0.000  0.000  0.000  0.000  0.000  0.000  0.000  0.000  0.000  0.000  0.000  0.000  0.000  0.000  0.000  0.000  0.000
   62  0.000  0.000  0.000  0.000  0.000  0.001  0.000  0.000  0.001  0.000  0.000  0.000  0.000  0.000  0.000  0.000  0.002
   63  0.000  0.000  0.000  0.000  0.000  0.000  0.000  0.000  0.000  0.000  0.000  0.000  0.000  0.000  0.000  0.000  0.000
   64  0.010  0.000  0.023  0.000  0.000  0.000  0.000  0.000  0.000  0.000  0.000  0.000  0.000  0.000  0.000  0.000  0.033
tot    0.029  0.015  0.156  0.015  0.044  0.022  0.570  0.022  0.044  0.002  0.000  0.000  0.001  0.000  0.000  0.000  0.920
```

The run in LAK gave nothing, since it ran out of memory.

The filled states of r²SCAN, per eV and atom, summed from VASP's projections with a Gaussian of standard deviation 0.15 eV, and the two spectra in barns per eV and atom, are below. Rows with next to no filled states are left out.

| Binding energy (eV) | O s | O p | Co s | Co p | Co d | Co f | Pb s | Pb d | At 1.5 keV | At 6 keV |
| --- | --- | --- | --- | --- | --- | --- | --- | --- | --- | --- |
| -0.4 | 0.000 | 0.000 | 0.000 | 0.000 | 0.001 | 0.000 | 0.000 | 0.000 | 13.4 | 0.0881 |
| -0.2 | 0.000 | 0.007 | 0.000 | 0.000 | 0.031 | 0.000 | 0.000 | 0.000 | 56.5 | 0.357 |
| 0.0 | 0.000 | 0.047 | 0.001 | 0.003 | 0.206 | 0.001 | 0.001 | 0.000 | 156 | 0.952 |
| 0.2 | 0.001 | 0.123 | 0.004 | 0.009 | 0.543 | 0.003 | 0.001 | 0.000 | 306 | 1.8 |
| 0.4 | 0.002 | 0.191 | 0.007 | 0.014 | 0.855 | 0.004 | 0.001 | 0.000 | 464 | 2.65 |
| 0.6 | 0.002 | 0.216 | 0.009 | 0.015 | 1.109 | 0.004 | 0.001 | 0.000 | 587 | 3.24 |
| 0.8 | 0.002 | 0.187 | 0.009 | 0.013 | 1.255 | 0.004 | 0.001 | 0.000 | 649 | 3.47 |
| 1.0 | 0.002 | 0.152 | 0.008 | 0.011 | 1.250 | 0.003 | 0.001 | 0.000 | 633 | 3.29 |
| 1.2 | 0.002 | 0.120 | 0.006 | 0.009 | 1.036 | 0.003 | 0.001 | 0.000 | 545 | 2.79 |
| 1.4 | 0.001 | 0.095 | 0.004 | 0.007 | 0.757 | 0.002 | 0.001 | 0.000 | 419 | 2.14 |
| 1.6 | 0.001 | 0.076 | 0.003 | 0.006 | 0.506 | 0.002 | 0.001 | 0.000 | 299 | 1.55 |
| 1.8 | 0.001 | 0.066 | 0.002 | 0.006 | 0.304 | 0.002 | 0.001 | 0.000 | 221 | 1.21 |
| 2.0 | 0.002 | 0.078 | 0.002 | 0.007 | 0.340 | 0.002 | 0.002 | 0.000 | 193 | 1.18 |
| 2.2 | 0.002 | 0.097 | 0.002 | 0.007 | 0.346 | 0.002 | 0.004 | 0.000 | 180 | 1.29 |
| 2.4 | 0.002 | 0.115 | 0.002 | 0.007 | 0.229 | 0.003 | 0.008 | 0.000 | 156 | 1.41 |
| 2.6 | 0.002 | 0.167 | 0.002 | 0.009 | 0.169 | 0.005 | 0.011 | 0.000 | 136 | 1.53 |
| 2.8 | 0.002 | 0.245 | 0.002 | 0.013 | 0.155 | 0.007 | 0.011 | 0.001 | 132 | 1.62 |
| 3.0 | 0.002 | 0.309 | 0.003 | 0.018 | 0.156 | 0.009 | 0.007 | 0.001 | 134 | 1.64 |
| 3.2 | 0.002 | 0.330 | 0.004 | 0.021 | 0.151 | 0.010 | 0.005 | 0.001 | 136 | 1.6 |
| 3.4 | 0.003 | 0.335 | 0.005 | 0.024 | 0.136 | 0.010 | 0.003 | 0.001 | 136 | 1.57 |
| 3.6 | 0.003 | 0.356 | 0.006 | 0.028 | 0.137 | 0.011 | 0.002 | 0.001 | 137 | 1.59 |
| 3.8 | 0.003 | 0.350 | 0.008 | 0.028 | 0.136 | 0.010 | 0.002 | 0.001 | 137 | 1.62 |
| 4.0 | 0.003 | 0.335 | 0.009 | 0.027 | 0.133 | 0.009 | 0.002 | 0.001 | 137 | 1.65 |
| 4.2 | 0.003 | 0.328 | 0.010 | 0.027 | 0.134 | 0.008 | 0.002 | 0.001 | 140 | 1.72 |
| 4.4 | 0.004 | 0.335 | 0.011 | 0.027 | 0.142 | 0.008 | 0.002 | 0.001 | 148 | 1.83 |
| 4.6 | 0.003 | 0.368 | 0.012 | 0.030 | 0.167 | 0.008 | 0.002 | 0.001 | 164 | 1.95 |
| 4.8 | 0.003 | 0.396 | 0.013 | 0.029 | 0.206 | 0.007 | 0.002 | 0.001 | 184 | 2.03 |
| 5.0 | 0.003 | 0.426 | 0.013 | 0.026 | 0.255 | 0.006 | 0.002 | 0.000 | 201 | 2.07 |
| 5.2 | 0.002 | 0.443 | 0.013 | 0.025 | 0.281 | 0.006 | 0.002 | 0.000 | 208 | 2.06 |
| 5.4 | 0.002 | 0.402 | 0.013 | 0.024 | 0.254 | 0.005 | 0.002 | 0.000 | 197 | 1.99 |
| 5.6 | 0.002 | 0.328 | 0.012 | 0.022 | 0.208 | 0.004 | 0.003 | 0.000 | 179 | 1.9 |
| 5.8 | 0.002 | 0.295 | 0.012 | 0.022 | 0.193 | 0.003 | 0.003 | 0.000 | 167 | 1.9 |
| 6.0 | 0.002 | 0.297 | 0.013 | 0.023 | 0.188 | 0.003 | 0.003 | 0.000 | 165 | 2.03 |
| 6.2 | 0.003 | 0.319 | 0.015 | 0.029 | 0.178 | 0.002 | 0.004 | 0.001 | 169 | 2.28 |
| 6.4 | 0.004 | 0.357 | 0.021 | 0.038 | 0.169 | 0.002 | 0.002 | 0.001 | 176 | 2.6 |
| 6.6 | 0.005 | 0.371 | 0.030 | 0.041 | 0.160 | 0.002 | 0.002 | 0.001 | 176 | 2.9 |
| 6.8 | 0.005 | 0.327 | 0.039 | 0.032 | 0.132 | 0.002 | 0.001 | 0.001 | 165 | 3.06 |
| 7.0 | 0.004 | 0.282 | 0.045 | 0.024 | 0.108 | 0.002 | 0.001 | 0.000 | 146 | 3 |
| 7.2 | 0.004 | 0.228 | 0.042 | 0.018 | 0.085 | 0.001 | 0.001 | 0.000 | 124 | 2.72 |
| 7.4 | 0.003 | 0.181 | 0.035 | 0.016 | 0.070 | 0.001 | 0.001 | 0.000 | 102 | 2.3 |
| 7.6 | 0.003 | 0.140 | 0.027 | 0.012 | 0.058 | 0.001 | 0.002 | 0.000 | 78.6 | 1.8 |
| 7.8 | 0.002 | 0.086 | 0.017 | 0.007 | 0.037 | 0.001 | 0.002 | 0.000 | 53.5 | 1.26 |
| 8.0 | 0.001 | 0.039 | 0.008 | 0.003 | 0.017 | 0.000 | 0.001 | 0.000 | 33.5 | 0.945 |
| 8.2 | 0.001 | 0.018 | 0.004 | 0.001 | 0.007 | 0.000 | 0.005 | 0.000 | 28.1 | 1.25 |
| 8.4 | 0.001 | 0.025 | 0.004 | 0.001 | 0.008 | 0.000 | 0.032 | 0.000 | 35.7 | 2.05 |
| 8.6 | 0.002 | 0.032 | 0.003 | 0.001 | 0.010 | 0.000 | 0.049 | 0.000 | 37.8 | 2.32 |
| 8.8 | 0.001 | 0.011 | 0.001 | 0.000 | 0.004 | 0.000 | 0.019 | 0.000 | 24.8 | 1.55 |
| 9.0 | 0.000 | 0.001 | 0.000 | 0.000 | 0.000 | 0.000 | 0.002 | 0.000 | 9.45 | 0.595 |
| 16.2 | 0.000 | 0.000 | 0.000 | 0.000 | 0.000 | 0.000 | 0.000 | 0.016 | 416 | 16.5 |
| 16.4 | 0.005 | 0.000 | 0.000 | 0.000 | 0.000 | 0.000 | 0.000 | 0.235 | 1140 | 45.1 |
| 16.6 | 0.013 | 0.001 | 0.000 | 0.001 | 0.001 | 0.000 | 0.000 | 0.705 | 1730 | 68.7 |
| 16.8 | 0.007 | 0.001 | 0.000 | 0.000 | 0.000 | 0.000 | 0.000 | 0.458 | 1470 | 58.3 |
| 17.0 | 0.001 | 0.000 | 0.000 | 0.000 | 0.000 | 0.000 | 0.000 | 0.065 | 696 | 27.6 |
| 17.2 | 0.000 | 0.000 | 0.000 | 0.000 | 0.000 | 0.000 | 0.000 | 0.002 | 184 | 7.3 |
| 18.4 | 0.001 | 0.000 | 0.000 | 0.000 | 0.000 | 0.000 | 0.000 | 0.000 | 13 | 0.254 |
| 18.6 | 0.023 | 0.000 | 0.000 | 0.001 | 0.001 | 0.000 | 0.000 | 0.000 | 42 | 0.821 |
| 18.8 | 0.069 | 0.001 | 0.001 | 0.003 | 0.004 | 0.001 | 0.000 | 0.000 | 102 | 2 |
| 19.0 | 0.125 | 0.000 | 0.001 | 0.005 | 0.008 | 0.001 | 0.000 | 0.001 | 221 | 4.38 |
| 19.2 | 0.323 | 0.001 | 0.002 | 0.013 | 0.021 | 0.003 | 0.000 | 0.003 | 423 | 8.46 |
| 19.4 | 0.576 | 0.001 | 0.004 | 0.024 | 0.035 | 0.006 | 0.000 | 0.008 | 657 | 13.2 |
| 19.6 | 0.770 | 0.001 | 0.006 | 0.036 | 0.042 | 0.009 | 0.000 | 0.009 | 798 | 16 |
| 19.8 | 0.692 | 0.001 | 0.009 | 0.034 | 0.035 | 0.008 | 0.000 | 0.004 | 763 | 15.3 |
| 20.0 | 0.507 | 0.001 | 0.012 | 0.025 | 0.023 | 0.006 | 0.000 | 0.002 | 600 | 12.1 |
| 20.2 | 0.297 | 0.001 | 0.012 | 0.015 | 0.010 | 0.003 | 0.000 | 0.001 | 420 | 8.57 |
| 20.4 | 0.219 | 0.001 | 0.014 | 0.011 | 0.005 | 0.002 | 0.000 | 0.001 | 296 | 6.2 |
| 20.6 | 0.182 | 0.001 | 0.014 | 0.009 | 0.003 | 0.001 | 0.000 | 0.001 | 225 | 4.83 |
| 20.8 | 0.130 | 0.001 | 0.012 | 0.006 | 0.002 | 0.001 | 0.000 | 0.000 | 181 | 3.94 |
| 21.0 | 0.124 | 0.001 | 0.014 | 0.004 | 0.001 | 0.000 | 0.000 | 0.000 | 154 | 3.41 |
| 21.2 | 0.117 | 0.001 | 0.015 | 0.003 | 0.001 | 0.000 | 0.000 | 0.000 | 128 | 2.88 |
| 21.4 | 0.071 | 0.000 | 0.010 | 0.002 | 0.000 | 0.000 | 0.000 | 0.000 | 88.7 | 2.01 |
| 21.6 | 0.028 | 0.000 | 0.004 | 0.000 | 0.000 | 0.000 | 0.000 | 0.000 | 46 | 1.05 |
| 21.8 | 0.005 | 0.000 | 0.001 | 0.000 | 0.000 | 0.000 | 0.000 | 0.000 | 16.8 | 0.389 |

The peaks at 1.5 keV are below.

| Phase | Binding energy (eV) | In LAK (eV) | Height (b/eV per atom) | Made of |
| --- | --- | --- | --- | --- |
| S1 | 0.9 | none | 651 | Co d 94% |
| S1 | 5.2 | none | 208 | Co d 65%, O p 16% |
| S1 | 16.6 | none | 1730 | Pb d 99% |
| S1 | 19.7 | none | 802 | O s 91% |

## Co2O3, a competing phase

In r²SCAN, on a 7×7×6 mesh, the highest filled level is at 7.0568 eV. The settings and the last cycles are below, and then, as a sample of VASP's projections, those of the highest filled band at the first k-point. The atoms are 6 O, 4 Co, in that order.

```
ENCUT = 500
ISMEAR = 0
SIGMA = 0.03
METAGGA = R2SCAN
LORBIT = 1
RWIGS = 0.85 1.26

       N       E                     dE             d eps       ncg     rms          rms(c)
DAV:   7    -0.106734536440E+03   -0.26341E-04   -0.68992E-05 12560   0.186E-01    0.900E-03
DAV:   8    -0.106734529842E+03    0.65979E-05   -0.64878E-06  6824   0.982E-02
   1 F= -.10673453E+03 E0= -.10673453E+03  d E =-.159916E-23

band    52 # energy    7.05684894 # occ.  2.00000000
ion      s     py     pz     px    dxy    dyz    dz2    dxz  x2-y2  fy3x2   fxyz   fyz2    fz3   fxz2   fzx2    fx3    tot
    1  0.000  0.001  0.015  0.003  0.000  0.000  0.000  0.000  0.000  0.000  0.000  0.000  0.000  0.000  0.000  0.000  0.019
    2  0.000  0.004  0.015  0.000  0.000  0.000  0.000  0.000  0.000  0.000  0.000  0.000  0.000  0.000  0.000  0.000  0.019
    3  0.000  0.001  0.015  0.003  0.000  0.000  0.000  0.000  0.000  0.000  0.000  0.000  0.000  0.000  0.000  0.000  0.019
    4  0.000  0.004  0.015  0.000  0.000  0.000  0.000  0.000  0.000  0.000  0.000  0.000  0.000  0.000  0.000  0.000  0.019
    5  0.000  0.001  0.015  0.003  0.000  0.000  0.000  0.000  0.000  0.000  0.000  0.000  0.000  0.000  0.000  0.000  0.019
    6  0.000  0.001  0.015  0.003  0.000  0.000  0.000  0.000  0.000  0.000  0.000  0.000  0.000  0.000  0.000  0.000  0.019
    7  0.004  0.000  0.001  0.000  0.000  0.000  0.207  0.000  0.000  0.000  0.000  0.000  0.000  0.000  0.000  0.000  0.212
    8  0.004  0.000  0.001  0.000  0.000  0.000  0.207  0.000  0.000  0.000  0.000  0.000  0.000  0.000  0.000  0.000  0.212
    9  0.004  0.000  0.001  0.000  0.000  0.000  0.207  0.000  0.000  0.000  0.000  0.000  0.000  0.000  0.000  0.000  0.212
   10  0.004  0.000  0.001  0.000  0.000  0.000  0.207  0.000  0.000  0.000  0.000  0.000  0.000  0.000  0.000  0.000  0.212
tot    0.014  0.012  0.094  0.012  0.000  0.000  0.830  0.000  0.000  0.000  0.000  0.000  0.002  0.000  0.000  0.000  0.965
```

In LAK, on a 7×7×6 mesh, the highest filled level is at 7.0715 eV. The settings and the last cycles are below, and then, as a sample of VASP's projections, those of the highest filled band at the first k-point. The atoms are 6 O, 4 Co, in that order.

```
ENCUT = 500
ISMEAR = 0
SIGMA = 0.03
METAGGA = LAK
LORBIT = 1
RWIGS = 0.85 1.26

       N       E                     dE             d eps       ncg     rms          rms(c)
DAV:   8    -0.241208549253E+02    0.12055E-03   -0.20641E-05  7168   0.197E-01    0.682E-03
DAV:   9    -0.241208508913E+02    0.40340E-05   -0.11203E-05  7960   0.981E-02
   1 F= -.24120851E+02 E0= -.24120851E+02  d E =-.151825E-24

band    52 # energy    7.07153731 # occ.  2.00000000
ion      s     py     pz     px    dxy    dyz    dz2    dxz  x2-y2  fy3x2   fxyz   fyz2    fz3   fxz2   fzx2    fx3    tot
    1  0.000  0.001  0.016  0.003  0.000  0.000  0.000  0.000  0.000  0.000  0.000  0.000  0.000  0.000  0.000  0.000  0.020
    2  0.000  0.004  0.016  0.000  0.000  0.000  0.000  0.000  0.000  0.000  0.000  0.000  0.000  0.000  0.000  0.000  0.020
    3  0.000  0.001  0.016  0.003  0.000  0.000  0.000  0.000  0.000  0.000  0.000  0.000  0.000  0.000  0.000  0.000  0.020
    4  0.000  0.004  0.016  0.000  0.000  0.000  0.000  0.000  0.000  0.000  0.000  0.000  0.000  0.000  0.000  0.000  0.020
    5  0.000  0.001  0.016  0.003  0.000  0.000  0.000  0.000  0.000  0.000  0.000  0.000  0.000  0.000  0.000  0.000  0.020
    6  0.000  0.001  0.016  0.003  0.000  0.000  0.000  0.000  0.000  0.000  0.000  0.000  0.000  0.000  0.000  0.000  0.020
    7  0.004  0.000  0.001  0.000  0.000  0.000  0.206  0.000  0.000  0.000  0.000  0.000  0.000  0.000  0.000  0.000  0.210
    8  0.004  0.000  0.001  0.000  0.000  0.000  0.206  0.000  0.000  0.000  0.000  0.000  0.000  0.000  0.000  0.000  0.210
    9  0.004  0.000  0.001  0.000  0.000  0.000  0.206  0.000  0.000  0.000  0.000  0.000  0.000  0.000  0.000  0.000  0.210
   10  0.004  0.000  0.001  0.000  0.000  0.000  0.206  0.000  0.000  0.000  0.000  0.000  0.000  0.000  0.000  0.000  0.210
tot    0.014  0.012  0.098  0.012  0.000  0.000  0.823  0.000  0.000  0.000  0.000  0.000  0.002  0.000  0.000  0.000  0.962
```

The filled states of r²SCAN, per eV and atom, summed from VASP's projections with a Gaussian of standard deviation 0.15 eV, and the two spectra in barns per eV and atom, are below. Rows with next to no filled states are left out.

| Binding energy (eV) | O s | O p | O d | Co s | Co p | Co d | Co f | At 1.5 keV | At 6 keV |
| --- | --- | --- | --- | --- | --- | --- | --- | --- | --- |
| -0.4 | 0.000 | 0.000 | 0.000 | 0.000 | 0.000 | 0.001 | 0.000 | 15.2 | 0.0778 |
| -0.2 | 0.000 | 0.005 | 0.000 | 0.000 | 0.000 | 0.026 | 0.000 | 74.4 | 0.383 |
| 0.0 | 0.000 | 0.055 | 0.001 | 0.002 | 0.005 | 0.262 | 0.002 | 226 | 1.17 |
| 0.2 | 0.001 | 0.188 | 0.002 | 0.007 | 0.017 | 0.885 | 0.007 | 450 | 2.33 |
| 0.4 | 0.002 | 0.240 | 0.003 | 0.011 | 0.021 | 1.272 | 0.009 | 646 | 3.32 |
| 0.6 | 0.003 | 0.216 | 0.004 | 0.011 | 0.018 | 1.416 | 0.008 | 759 | 3.83 |
| 0.8 | 0.003 | 0.166 | 0.005 | 0.010 | 0.014 | 1.529 | 0.006 | 803 | 3.97 |
| 1.0 | 0.003 | 0.118 | 0.005 | 0.010 | 0.012 | 1.621 | 0.004 | 755 | 3.66 |
| 1.2 | 0.002 | 0.068 | 0.004 | 0.006 | 0.007 | 1.117 | 0.003 | 598 | 2.85 |
| 1.4 | 0.001 | 0.043 | 0.003 | 0.002 | 0.003 | 0.625 | 0.002 | 425 | 1.98 |
| 1.6 | 0.001 | 0.046 | 0.004 | 0.001 | 0.004 | 0.627 | 0.003 | 313 | 1.42 |
| 1.8 | 0.001 | 0.029 | 0.003 | 0.001 | 0.003 | 0.454 | 0.002 | 214 | 0.959 |
| 2.0 | 0.000 | 0.007 | 0.001 | 0.000 | 0.001 | 0.121 | 0.000 | 107 | 0.48 |
| 2.2 | 0.000 | 0.003 | 0.000 | 0.000 | 0.000 | 0.010 | 0.000 | 39.5 | 0.195 |
| 2.4 | 0.000 | 0.028 | 0.000 | 0.000 | 0.001 | 0.011 | 0.001 | 29.4 | 0.217 |
| 2.6 | 0.000 | 0.141 | 0.000 | 0.002 | 0.007 | 0.052 | 0.006 | 59 | 0.494 |
| 2.8 | 0.002 | 0.370 | 0.001 | 0.007 | 0.018 | 0.135 | 0.013 | 98.1 | 0.835 |
| 3.0 | 0.002 | 0.398 | 0.001 | 0.006 | 0.022 | 0.142 | 0.013 | 117 | 1.01 |
| 3.2 | 0.002 | 0.340 | 0.001 | 0.004 | 0.023 | 0.108 | 0.011 | 120 | 1.06 |
| 3.4 | 0.002 | 0.381 | 0.001 | 0.005 | 0.030 | 0.114 | 0.012 | 128 | 1.19 |
| 3.6 | 0.003 | 0.449 | 0.001 | 0.007 | 0.040 | 0.133 | 0.014 | 143 | 1.38 |
| 3.8 | 0.003 | 0.476 | 0.001 | 0.008 | 0.043 | 0.149 | 0.014 | 151 | 1.5 |
| 4.0 | 0.003 | 0.424 | 0.001 | 0.009 | 0.035 | 0.151 | 0.012 | 146 | 1.46 |
| 4.2 | 0.003 | 0.344 | 0.001 | 0.009 | 0.026 | 0.133 | 0.010 | 129 | 1.31 |
| 4.4 | 0.003 | 0.255 | 0.001 | 0.009 | 0.017 | 0.106 | 0.008 | 111 | 1.17 |
| 4.6 | 0.002 | 0.229 | 0.001 | 0.010 | 0.015 | 0.101 | 0.007 | 106 | 1.12 |
| 4.8 | 0.002 | 0.252 | 0.001 | 0.010 | 0.018 | 0.117 | 0.007 | 120 | 1.17 |
| 5.0 | 0.002 | 0.308 | 0.001 | 0.009 | 0.019 | 0.178 | 0.007 | 153 | 1.29 |
| 5.2 | 0.001 | 0.418 | 0.001 | 0.008 | 0.020 | 0.294 | 0.008 | 191 | 1.44 |
| 5.4 | 0.002 | 0.433 | 0.001 | 0.008 | 0.023 | 0.310 | 0.008 | 209 | 1.54 |
| 5.6 | 0.003 | 0.407 | 0.001 | 0.008 | 0.028 | 0.273 | 0.007 | 203 | 1.59 |
| 5.8 | 0.003 | 0.372 | 0.001 | 0.009 | 0.031 | 0.229 | 0.007 | 185 | 1.6 |
| 6.0 | 0.003 | 0.324 | 0.001 | 0.010 | 0.034 | 0.179 | 0.005 | 167 | 1.6 |
| 6.2 | 0.003 | 0.309 | 0.001 | 0.012 | 0.036 | 0.156 | 0.004 | 156 | 1.65 |
| 6.4 | 0.003 | 0.321 | 0.001 | 0.013 | 0.041 | 0.155 | 0.004 | 154 | 1.76 |
| 6.6 | 0.003 | 0.328 | 0.000 | 0.015 | 0.046 | 0.147 | 0.003 | 152 | 1.93 |
| 6.8 | 0.004 | 0.300 | 0.000 | 0.019 | 0.043 | 0.122 | 0.003 | 148 | 2.22 |
| 7.0 | 0.005 | 0.264 | 0.000 | 0.035 | 0.031 | 0.100 | 0.003 | 152 | 2.79 |
| 7.2 | 0.007 | 0.325 | 0.000 | 0.060 | 0.029 | 0.120 | 0.003 | 163 | 3.47 |
| 7.4 | 0.005 | 0.328 | 0.000 | 0.068 | 0.029 | 0.116 | 0.003 | 162 | 3.74 |
| 7.6 | 0.003 | 0.271 | 0.000 | 0.064 | 0.021 | 0.090 | 0.002 | 135 | 3.3 |
| 7.8 | 0.001 | 0.154 | 0.000 | 0.042 | 0.010 | 0.048 | 0.001 | 87.4 | 2.26 |
| 8.0 | 0.000 | 0.046 | 0.000 | 0.014 | 0.002 | 0.013 | 0.000 | 41.5 | 1.13 |
| 8.2 | 0.000 | 0.007 | 0.000 | 0.002 | 0.000 | 0.002 | 0.000 | 13.7 | 0.392 |
| 8.4 | 0.000 | 0.000 | 0.000 | 0.000 | 0.000 | 0.000 | 0.000 | 3.06 | 0.0915 |
| 19.0 | 0.002 | 0.000 | 0.000 | 0.000 | 0.000 | 0.000 | 0.000 | 70.1 | 1.34 |
| 19.2 | 0.070 | 0.000 | 0.000 | 0.000 | 0.003 | 0.006 | 0.001 | 293 | 5.6 |
| 19.4 | 0.596 | 0.000 | 0.000 | 0.003 | 0.024 | 0.045 | 0.007 | 705 | 13.5 |
| 19.6 | 1.232 | 0.001 | 0.000 | 0.009 | 0.057 | 0.082 | 0.016 | 1010 | 19.5 |
| 19.8 | 0.861 | 0.001 | 0.000 | 0.012 | 0.046 | 0.045 | 0.012 | 910 | 17.7 |
| 20.0 | 0.368 | 0.001 | 0.000 | 0.010 | 0.023 | 0.013 | 0.005 | 585 | 11.5 |
| 20.2 | 0.215 | 0.001 | 0.000 | 0.010 | 0.014 | 0.006 | 0.002 | 353 | 7.14 |
| 20.4 | 0.209 | 0.001 | 0.000 | 0.014 | 0.012 | 0.005 | 0.002 | 273 | 5.67 |
| 20.6 | 0.215 | 0.001 | 0.000 | 0.018 | 0.011 | 0.004 | 0.002 | 252 | 5.36 |
| 20.8 | 0.196 | 0.001 | 0.000 | 0.019 | 0.009 | 0.003 | 0.001 | 226 | 4.88 |
| 21.0 | 0.144 | 0.001 | 0.000 | 0.017 | 0.005 | 0.002 | 0.001 | 182 | 4 |
| 21.2 | 0.103 | 0.000 | 0.000 | 0.014 | 0.003 | 0.001 | 0.001 | 134 | 3 |
| 21.4 | 0.072 | 0.000 | 0.000 | 0.011 | 0.002 | 0.000 | 0.000 | 91.5 | 2.08 |
| 21.6 | 0.041 | 0.000 | 0.000 | 0.007 | 0.001 | 0.000 | 0.000 | 54.3 | 1.25 |
| 21.8 | 0.013 | 0.000 | 0.000 | 0.002 | 0.000 | 0.000 | 0.000 | 25.1 | 0.583 |
| 22.0 | 0.001 | 0.000 | 0.000 | 0.000 | 0.000 | 0.000 | 0.000 | 8.04 | 0.188 |
